# A pull to the peak of the stress for S1: Rb2Sr2AsN

Its self-consistent runs, the preliminary ones and those for corrections included. Energies and band edges depend on the cutoff and k-points, and different programs and functionals share no zero. A gap that is reported also takes in k-points off these meshes
| Program | Functional | Cutoff (eV) | Cell | Å³/atom | k-points | Energy (eV) | Band edges on its mesh (eV) | Pressure (GPa) | Largest force (eV/Å) |
| --- | --- | --- | --- | --- | --- | --- | --- | --- | --- |
| Our DFT code | r2scan+rvv10 | 500 | Rb4Sr4As2N2 | 33.803 | 18 | −37824.18835 | 5.6046 5.7982 | −0.002 | 0.0060 |
| Our DFT code | r2scan+rvv10 | 500 | Rb4Sr4As2N2 | 33.803 | 36 | −37824.18912 | 5.6269 5.7982 | −0.001 | 0.0061 |
| Our DFT code | r2scan+rvv10 | 500 | Rb4Sr4As2N2 | 33.950 | 32 | −37824.18492 | 5.5734 5.7649 | −0.168 | 0.0009 |
| Our DFT code | r2scan+rvv10 | 500 | Rb4Sr4As2N2 | 34.291 | 32 | −37824.17878 | 5.4804 5.6658 | −0.372 | 0.0015 |
| Our DFT code | r2scan+rvv10 | 500 | Rb4Sr4As2N2 | 34.291 | 32 | −37824.17930 | 5.4873 5.6687 | −0.332 | 0.0009 |
| Our DFT code | r2scan+rvv10 | 500 | Rb4Sr4As2N2 | 33.949 | 32 | −37824.18516 | 5.5774 5.7565 | −0.133 | 0.0011 |
| Our DFT code | r2scan+rvv10 | 500 | Rb4Sr4As2N2 | 33.859 | 32 | −37824.18538 | 5.5993 5.7857 | −0.100 | 0.0004 |
| Our DFT code | r2scan+rvv10 | 500 | Rb4Sr4As2N2 | 33.991 | 32 | −37824.12781 | 5.5655 5.7572 | −0.371 | 0.0007 |
| Our DFT code | r2scan+rvv10 | 500 | Rb4Sr4As2N2 | 34.094 | 32 | −37824.12805 | 5.5391 5.7244 | −0.414 | 0.0023 |
| Our DFT code | r2scan+rvv10 | 500 | Rb4Sr4As2N2 | 34.321 | 32 | −37823.95142 | 5.4755 5.6741 | −0.733 | 0.0022 |
| Our DFT code | r2scan+rvv10 | 500 | Rb4Sr4As2N2 | 34.446 | 32 | −37823.95175 | 5.4427 5.6386 | −0.796 | 0.0003 |
| Our DFT code | r2scan+rvv10 | 500 | Rb4Sr4As2N2 | 34.439 | 32 | −37823.95178 | 5.4445 5.6403 | −0.797 | 0.0015 |
| Our DFT code | r2scan+rvv10 | 500 | Rb4Sr4As2N2 | 34.686 | 32 | −37823.68047 | 5.3840 5.5939 | −1.038 | 0.0012 |
| Our DFT code | r2scan+rvv10 | 500 | Rb4Sr4As2N2 | 34.842 | 32 | −37823.68094 | 5.3435 5.5563 | −1.120 | 0.0014 |
| Our DFT code | r2scan+rvv10 | 500 | Rb4Sr4As2N2 | 34.816 | 32 | −37823.68101 | 5.3508 5.5610 | −1.105 | 0.0016 |
| Our DFT code | r2scan+rvv10 | 500 | Rb4Sr4As2N2 | 35.083 | 32 | −37823.34460 | 5.3001 5.5249 | −1.293 | 0.0019 |
| Our DFT code | r2scan+rvv10 | 500 | Rb4Sr4As2N2 | 35.084 | 32 | −37823.34610 | 5.2983 5.5473 | −1.353 | 0.0105 |
| Our DFT code | r2scan+rvv10 | 500 | Rb4Sr4As2N2 | 35.002 | 32 | −37823.34640 | 5.3167 5.5704 | −1.322 | 0.0015 |
| Our DFT code | r2scan+rvv10 | 500 | Rb4Sr4As2N2 | 34.884 | 32 | −37823.34650 | 5.3429 5.6113 | −1.294 | 0.0074 |
| Our DFT code | r2scan+rvv10 | 500 | Rb4Sr4As2N2 | 34.736 | 32 | −37823.34633 | 5.3807 5.6654 | −1.264 | 0.0050 |
| Our DFT code | r2scan+rvv10 | 500 | Rb4Sr4As2N2 | 34.843 | 32 | −37823.34645 | 5.3582 5.6247 | −1.281 | 0.0101 |
| Our DFT code | r2scan+rvv10 | 500 | Rb4Sr4As2N2 | 35.197 | 32 | −37823.34533 | 5.2697 5.5035 | −1.363 | 0.0064 |
| Our DFT code | r2scan+rvv10 | 500 | Rb4Sr4As2N2 | 34.954 | 32 | −37823.34647 | 5.3282 5.5868 | −1.309 | 0.0048 |
| Our DFT code | r2scan+rvv10 | 500 | Rb4Sr4As2N2 | 34.899 | 32 | −37823.34654 | 5.3397 5.6075 | −1.300 | 0.0050 |
| Our DFT code | r2scan+rvv10 | 500 | Rb4Sr4As2N2 | 34.690 | 32 | −37823.34596 | 5.3907 5.6806 | −1.260 | 0.0048 |
| Our DFT code | r2scan+rvv10 | 500 | Rb4Sr4As2N2 | 34.849 | 32 | −37823.34657 | 5.3535 5.6258 | −1.290 | 0.0021 |
| Our DFT code | r2scan+rvv10 | 500 | Rb4Sr4As2N2 | 34.622 | 32 | −37823.00158 | 5.4223 5.7478 | −1.331 | 0.0076 |
| Our DFT code | r2scan+rvv10 | 500 | Rb4Sr4As2N2 | 34.119 | 32 | −37822.59971 | 5.5684 5.8707 | −0.885 | 0.0067 |
| Our DFT code | r2scan+rvv10 | 500 | Rb4Sr4As2N2 | 34.761 | 32 | −37822.65202 | 5.3971 5.6948 | −1.245 | 0.0071 |
| Our DFT code | r2scan+rvv10 | 500 | Rb4Sr4As2N2 | 34.899 | 32 | −37822.65621 | 5.3711 5.6596 | −1.348 | 0.0075 |
| Our DFT code | r2scan+rvv10 | 500 | Rb4Sr4As2N2 | 34.964 | 32 | −37822.65652 | 5.3535 5.6411 | −1.376 | 0.0044 |
| Our DFT code | r2scan+rvv10 | 500 | Rb4Sr4As2N2 | 35.220 | 32 | −37822.29390 | 5.3224 5.5451 | −1.284 | 0.0043 |
| Our DFT code | r2scan+rvv10 | 500 | Rb4Sr4As2N2 | 35.814 | 32 | −37822.29734 | 5.1721 5.3902 | −1.535 | 0.0060 |
| Our DFT code | r2scan+rvv10 | 500 | Rb4Sr4As2N2 | 35.597 | 32 | −37822.30153 | 5.2276 5.4467 | −1.444 | 0.0041 |
| Our DFT code | r2scan+rvv10 | 500 | Rb4Sr4As2N2 | 36.191 | 32 | −37821.93862 | 5.1067 5.2660 | −1.425 | 0.0072 |
| Our DFT code | r2scan+rvv10 | 500 | Rb4Sr4As2N2 | 36.305 | 32 | −37821.93916 | 5.0818 5.2373 | −1.482 | 0.0062 |
| Our DFT code | r2scan+rvv10 | 500 | Rb4Sr4As2N2 | 36.984 | 32 | −37821.57383 | 4.9391 5.0444 | −1.451 | 0.0050 |
| Our DFT code | r2scan+rvv10 | 500 | Rb4Sr4As2N2 | 37.111 | 32 | −37821.57430 | 4.9101 5.0143 | −1.490 | 0.0039 |
| Our DFT code | r2scan+rvv10 | 500 | Rb4Sr4As2N2 | 37.898 | 32 | −37821.21231 | 4.7432 4.8078 | −1.453 | 0.0076 |
| Our DFT code | r2scan+rvv10 | 500 | Rb4Sr4As2N2 | 37.898 | 53 | −37821.21284 | 4.7446 4.8079 | −1.454 | 0.0072 |
| Our DFT code | r2scan+rvv10 | 500 | Rb4Sr4As2N2 | 38.667 | 53 | −37820.85733 | 4.5848 4.6171 | −1.378 | 0.0088 |
| Our DFT code | r2scan+rvv10 | 500 | Rb4Sr4As2N2 | 38.868 | 53 | −37820.85837 | 4.5457 4.5752 | −1.429 | 0.0078 |
